# Thermal expansion and heat capacity: SrMnAg2I8, polymorph S3

The nominal charges in SrMnAg2I8 are Sr +2, Mn +4, Ag +1 and I -1.

Thermal expansion and heat capacity of polymorph S3, from harmonic phonons in the learned potential
| At 300 K | Value | Error bar | The bar covers |
| --- | --- | --- | --- |
| Volume expansion, first order (10⁻⁶/K) | 76.6 | ±5.1 | supercell, mesh and strain; the two theories |
| Volume expansion, quasi-harmonic over volume (10⁻⁶/K) | 76.3 | ±1.0 | the two theories; the fit's range |
| Grüneisen parameter, αBV/Cv | 1.02 | ±0.07 | supercell, mesh and strain; the two theories |
| Cp (J/(K mol of atoms)) | 25.28 | ±0.11 | supercell, mesh and strain; the expansion's bar |
| Vibrational entropy (J/(K mol of atoms)) | 52.91 | ±0.11 | supercell, mesh and strain |
| Static bulk modulus (GPa) | 15.1 | ±0.1 | supercell, mesh and strain |
| Bulk modulus, quasi-harmonic over volume (GPa) | 13.9 | ±0.1 | the fit's range |
| Cp (J/(g K)) | 0.221 | ±0.001 | supercell, mesh and strain; the expansion's bar |
| Debye temperature of the hot limit, from the mean square frequency (K) | 171 | not calculated | nothing |

Linear expansion of S3 at 300 K, to first order (10⁻⁶/K)
| Run | Along a | Along b | Along c | Least principal value | Middle | Greatest |
| --- | --- | --- | --- | --- | --- | --- |
| Main | 31.3 | 51.5 | −8.1 | −10.7 | 20.8 | 66.5 |
| Repeated with other settings | 31.5 | 41.2 | 5.3 | 3.9 | 32.1 | 45.6 |

Against temperature
| T (K) | Volume expansion, first order (10⁻⁶/K) | Volume expansion, quasi-harmonic over volume (10⁻⁶/K) | Cp, first order (J/(g K)) | Bulk modulus, quasi-harmonic over volume (GPa) |
| --- | --- | --- | --- | --- |
| 100 | 69.7 | 70.3 | 0.192 | 14.7 |
| 200 | 75.4 | 75.6 | 0.214 | 14.3 |
| 300 | 76.6 | 76.3 | 0.221 | 13.9 |
| 400 | 77.0 | 76.0 | 0.225 | 13.5 |

Sources of the error bar on the first-order volume expansion of S3, added in quadrature
| Source | Arithmetic | Change (10⁻⁶/K) |
| --- | --- | --- |
| supercell, mesh and strain | 81.60 − 76.55 | 5.05 |
| the two theories | 76.26 − 76.55 | −0.29 |

Limits and warnings
No bar covers anharmonicity beyond the quasi-harmonic level or the functional's error.
With the force constants interpolated between the supercell's own wave vectors, S3 has imaginary modes down to 0.09i THz, which are left out of any sum that meets them. At q = (−1/44, 3/44, −3/22) in the conventional cell's reciprocal axes, interpolation gives 0.09i THz, and a supercell that holds that wave vector gives 0.09 THz. So that mode is an artefact of the interpolation.
The potential has no spins, so magnetic order, its heat capacity and its coupling to the lattice are left out.
In S3 43% of the rms force at 300 K isn't harmonic, so its values at that temperature and above are rough.
No separate long-range electric term is added to the phonons, so the splitting of longitudinal from transverse optical modes is missing at Γ and rough near it.
Values above room temperature assume that the phase survives.

Wall time and hardware
The relaxation and the phonons at rest, under strain and at each volume, with their tests, in the learned potential, for S3 (24 atoms in the cell): 24 s on one H100 and 20 CPU cores, both shared with up to five other calculations.
